# Phonons of S1 in DFT: NaCr3Cl8O

Calculated with VASP (r²SCAN+rVV10) and phonopy.

## The displacements

| Run | Atom | Displacement (Å) | Energy above the undisplaced cell (meV) | Restoring force over displacement (eV/Å²) | Electronic steps |
| --- | --- | --- | --- | --- | --- |
| 1 | O 1 | −0.0134 −0.0148 0.0000 | 0.73 | 4.340 | 23 |
| 2 | O 1 | −0.0148 0.0135 0.0000 | 3.93 | 18.778 | 23 |
| 3 | O 1 | 0.0006 0.0040 −0.0196 | 4.20 | 19.813 | 23 |
| 4 | Na 5 | −0.0134 −0.0148 0.0000 | 0.27 | 1.412 | 23 |
| 5 | Na 5 | −0.0148 0.0135 0.0000 | 0.85 | 4.503 | 23 |
| 6 | Na 5 | 0.0006 0.0040 −0.0196 | 0.22 | 1.158 | 40 |
| 7 | Cl 9 | −0.0134 −0.0148 0.0000 | 1.53 | 7.860 | 23 |
| 8 | Cl 9 | −0.0148 0.0135 0.0000 | 1.19 | 5.430 | 23 |
| 9 | Cl 9 | 0.0006 0.0040 −0.0196 | 1.00 | 4.990 | 23 |
| 10 | Cl 11 | −0.0134 −0.0148 0.0000 | 1.73 | 8.628 | 23 |
| 11 | Cl 11 | −0.0148 0.0135 0.0000 | 1.22 | 6.131 | 23 |
| 12 | Cl 11 | 0.0006 0.0040 −0.0196 | 0.82 | 4.158 | 40 |
| 13 | Cl 13 | −0.0134 −0.0148 0.0000 | 1.62 | 8.292 | 23 |
| 14 | Cl 13 | −0.0148 0.0135 0.0000 | 0.62 | 3.844 | 22 |
| 15 | Cl 13 | 0.0006 0.0040 −0.0196 | 1.10 | 4.899 | 23 |
| 16 | Cl 15 | −0.0134 −0.0148 0.0000 | 1.66 | 8.014 | 23 |
| 17 | Cl 15 | −0.0148 0.0135 0.0000 | 1.05 | 5.384 | 23 |
| 18 | Cl 15 | 0.0006 0.0040 −0.0196 | 1.29 | 7.436 | 23 |
| 19 | Cl 17 | −0.0134 −0.0148 0.0000 | 1.50 | 7.515 | 23 |
| 20 | Cl 17 | −0.0148 0.0135 0.0000 | 0.86 | 5.358 | 20 |
| 21 | Cl 17 | 0.0006 0.0040 −0.0196 | 0.65 | 4.327 | 23 |
| 22 | Cl 19 | −0.0134 −0.0148 0.0000 | 0.43 | 2.952 | 23 |
| 23 | Cl 19 | −0.0148 0.0135 0.0000 | 1.62 | 8.556 | 23 |
| 24 | Cl 19 | 0.0006 0.0040 −0.0196 | 1.63 | 8.220 | 23 |
| 25 | Cl 23 | −0.0134 −0.0148 0.0000 | 0.49 | 2.890 | 40 |
| 26 | Cl 23 | −0.0148 0.0135 0.0000 | 1.70 | 8.490 | 23 |
| 27 | Cl 23 | 0.0006 0.0040 −0.0196 | 1.17 | 5.954 | 23 |
| 28 | Cl 25 | −0.0134 −0.0148 0.0000 | 1.68 | 8.293 | 23 |
| 29 | Cl 25 | −0.0148 0.0135 0.0000 | 0.82 | 4.183 | 23 |
| 30 | Cl 25 | 0.0006 0.0040 −0.0196 | 1.29 | 5.718 | 20 |
| 31 | Cr 41 | −0.0134 −0.0148 0.0000 | 2.81 | 13.679 | 23 |
| 32 | Cr 41 | −0.0148 0.0135 0.0000 | 2.67 | 13.956 | 23 |
| 33 | Cr 41 | 0.0006 0.0040 −0.0196 | 3.00 | 14.952 | 23 |
| 34 | Cr 43 | −0.0134 −0.0148 0.0000 | 2.45 | 12.389 | 23 |
| 35 | Cr 43 | −0.0148 0.0135 0.0000 | 3.36 | 15.169 | 23 |
| 36 | Cr 43 | 0.0006 0.0040 −0.0196 | 4.32 | 20.420 | 23 |
| 37 | Cr 47 | −0.0134 −0.0148 0.0000 | 2.41 | 12.121 | 23 |
| 38 | Cr 47 | −0.0148 0.0135 0.0000 | 3.39 | 15.373 | 20 |
| 39 | Cr 47 | 0.0006 0.0040 −0.0196 | 3.98 | 19.781 | 40 |
| 40 | O 1 | 0.0134 0.0148 −0.0000 | 0.97 | 4.211 | 23 |
| 41 | O 1 | 0.0148 −0.0135 −0.0000 | 3.56 | 18.816 | 23 |
| 42 | O 1 | −0.0006 −0.0040 0.0196 | 3.78 | 20.067 | 22 |
| 43 | Na 5 | 0.0134 0.0148 −0.0000 | 0.29 | 1.607 | 23 |
| 44 | Na 5 | 0.0148 −0.0135 −0.0000 | 0.66 | 3.542 | 23 |
| 45 | Na 5 | −0.0006 −0.0040 0.0196 | 0.36 | 1.238 | 40 |
| 46 | Cl 9 | 0.0134 0.0148 −0.0000 | 1.46 | 7.225 | 20 |
| 47 | Cl 9 | 0.0148 −0.0135 −0.0000 | 0.91 | 5.194 | 20 |
| 48 | Cl 9 | −0.0006 −0.0040 0.0196 | 0.96 | 4.845 | 23 |
| 49 | Cl 11 | 0.0134 0.0148 −0.0000 | 1.55 | 7.846 | 23 |
| 50 | Cl 11 | 0.0148 −0.0135 −0.0000 | 1.14 | 5.727 | 23 |
| 51 | Cl 11 | −0.0006 −0.0040 0.0196 | 0.88 | 4.378 | 40 |
| 52 | Cl 13 | 0.0134 0.0148 −0.0000 | 1.87 | 9.200 | 23 |
| 53 | Cl 13 | 0.0148 −0.0135 −0.0000 | 0.94 | 4.041 | 23 |
| 54 | Cl 13 | −0.0006 −0.0040 0.0196 | 0.93 | 5.175 | 20 |
| 55 | Cl 15 | 0.0134 0.0148 −0.0000 | 1.39 | 7.430 | 20 |
| 56 | Cl 15 | 0.0148 −0.0135 −0.0000 | 1.04 | 5.070 | 23 |
| 57 | Cl 15 | −0.0006 −0.0040 0.0196 | 1.62 | 7.188 | 23 |
| 58 | Cl 17 | 0.0134 0.0148 −0.0000 | 1.66 | 8.170 | 20 |
| 59 | Cl 17 | 0.0148 −0.0135 −0.0000 | 1.31 | 5.596 | 23 |
| 60 | Cl 17 | −0.0006 −0.0040 0.0196 | 1.05 | 4.237 | 20 |
| 61 | Cl 19 | 0.0134 0.0148 −0.0000 | 0.77 | 3.048 | 23 |
| 62 | Cl 19 | 0.0148 −0.0135 −0.0000 | 1.93 | 9.228 | 23 |
| 63 | Cl 19 | −0.0006 −0.0040 0.0196 | 1.70 | 8.460 | 23 |
| 64 | Cl 23 | 0.0134 0.0148 −0.0000 | 0.66 | 2.900 | 40 |
| 65 | Cl 23 | 0.0148 −0.0135 −0.0000 | 1.85 | 9.210 | 22 |
| 66 | Cl 23 | −0.0006 −0.0040 0.0196 | 1.26 | 6.098 | 20 |
| 67 | Cl 25 | 0.0134 0.0148 −0.0000 | 1.48 | 7.654 | 20 |
| 68 | Cl 25 | 0.0148 −0.0135 −0.0000 | 0.78 | 3.889 | 23 |
| 69 | Cl 25 | −0.0006 −0.0040 0.0196 | 1.00 | 5.842 | 23 |
| 70 | Cr 41 | 0.0134 0.0148 −0.0000 | 2.69 | 13.827 | 23 |
| 71 | Cr 41 | 0.0148 −0.0135 −0.0000 | 2.88 | 13.856 | 23 |
| 72 | Cr 41 | −0.0006 −0.0040 0.0196 | 3.02 | 15.264 | 23 |
| 73 | Cr 43 | 0.0134 0.0148 −0.0000 | 2.47 | 12.270 | 20 |
| 74 | Cr 43 | 0.0148 −0.0135 −0.0000 | 2.68 | 15.105 | 23 |
| 75 | Cr 43 | −0.0006 −0.0040 0.0196 | 3.93 | 21.008 | 22 |
| 76 | Cr 47 | 0.0134 0.0148 −0.0000 | 2.41 | 12.093 | 23 |
| 77 | Cr 47 | 0.0148 −0.0135 −0.0000 | 2.76 | 15.350 | 23 |
| 78 | Cr 47 | −0.0006 −0.0040 0.0196 | 3.80 | 19.190 | 40 |

## The run that the report quotes

```
DAV:  16    -0.506653866213E+03    0.14752E-03   -0.12338E-03  8480   0.307E-01    0.144E-01
DAV:  17    -0.506654018986E+03   -0.15277E-03   -0.72403E-04  8648   0.145E-01    0.783E-02
DAV:  18    -0.506654011826E+03    0.71605E-05   -0.20320E-04  8544   0.144E-01    0.407E-02
DAV:  19    -0.506654027133E+03   -0.15307E-04   -0.52258E-05  7640   0.356E-02    0.319E-02
DAV:  20    -0.506654029969E+03   -0.28365E-05   -0.75817E-06  4704   0.265E-02    0.147E-02
DAV:  21    -0.506654036083E+03   -0.61139E-05   -0.19940E-05  6808   0.214E-02    0.569E-03
DAV:  22    -0.506654034957E+03    0.11262E-05   -0.12392E-06  3936   0.162E-02
   1 F= -.50665403E+03 E0= -.50665403E+03  d E =-.104231E-26  mag=    36.0000
```

```
  FREE ENERGIE OF THE ION-ELECTRON SYSTEM (eV)
  ---------------------------------------------------
  free  energy   TOTEN  =      -506.65403496 eV

  energy  without entropy=     -506.65403496  energy(sigma->0) =     -506.65403496
 POSITION                                       TOTAL-FORCE (eV/Angst)
 -----------------------------------------------------------------------------------
     -0.23337      2.15521    -12.54118         0.010887     -0.016012      0.000665
     -6.22214      2.17042    -12.53226         0.010723     -0.014446     -0.000072
    -11.29056      0.92664     -2.43717        -0.008654      0.015824      0.000381
     -5.30179      0.91143     -2.44609         0.099611     -0.058873      0.182860
     -3.47874     -0.33528     -2.47601         0.014924     -0.008362     -0.008571
     -9.46751     -0.32008     -2.46709         0.002599     -0.008496     -0.009494
     -8.04519      3.41714    -12.50234        -0.007228      0.003704      0.006831
     -2.05642      3.40193    -12.51126        -0.005845      0.004075      0.006486
    -10.15335      3.65094    -14.40159         0.005865     -0.004778     -0.000794
     -4.16458      3.63574    -14.41051         0.001424      0.001038     -0.007749
     -4.52705      0.49595     -5.42268        -0.026359      0.005341      0.036841
    -10.51583      0.51116     -5.41376         0.003772      0.006590      0.002198
     -7.38854      2.41263     -5.87490         0.009520      0.002545      0.043356
     -1.39976      2.39742     -5.88381        -0.009671      0.000181      0.007329
     -4.38296     -2.50406     -4.09823         0.004450      0.002051     -0.004706
     -4.96976      3.48059     -4.09914         0.002685     -0.004174      0.010825
     -1.27963     -0.66170     -4.29285        -0.010654      0.008476     -0.005769
     -7.26840     -0.64649     -4.28393        -0.018384     -0.002172      0.012293
     -7.44511      5.30167     -7.61623        -0.009639     -0.000561     -0.005908
     -6.85831     -0.68298     -7.61532        -0.009839     -0.002611     -0.003613
     -4.07882     -2.21982     -7.36212         0.009609      0.001934     -0.000134
     -4.66562      3.76483     -7.36303         0.011067      0.003061     -0.001339
     -7.85247      2.19856     -2.50341        -0.030785      0.008649      0.038799
     -1.86369      2.18336     -2.51233        -0.007022     -0.000845      0.002669
     -4.45961     -2.43443     -0.83698         0.004399      0.003255      0.008060
     -5.04641      3.55022     -0.83788         0.002656     -0.003894      0.007023
     -1.37058     -0.56909     -0.57676        -0.005999      0.002810      0.000885
     -7.35935     -0.55388     -0.56784        -0.004916      0.008249     -0.003130
     -6.99688      2.58590     -9.55567        -0.001991     -0.002958     -0.001653
     -1.00810      2.57070     -9.56459        -0.002658     -0.003021     -0.001374
     -4.13539      0.66923     -9.10345         0.008312     -0.001122     -0.007354
    -10.12417      0.68443     -9.09454         0.008551     -0.000696     -0.007477
     -7.06431      5.51628    -14.14137        -0.001778     -0.004634     -0.013499
     -6.47752     -0.46837    -14.14047        -0.003206     -0.000016     -0.008647
     -3.67146      0.88329    -12.47494         0.005101      0.001510     -0.002439
     -9.66024      0.89849    -12.46602         0.005363      0.000809     -0.001752
    -10.24430      3.74355    -10.68550         0.010690     -0.006605      0.006973
     -4.25553      3.72835    -10.69442         0.011149     -0.006708      0.006468
     -7.14097      5.58591    -10.88012        -0.004794     -0.001960      0.004751
     -6.55417     -0.39873    -10.87921        -0.004494     -0.002199      0.005487
     -5.26767     -1.35951     -9.18253        -0.002086      0.006095      0.008639
     -5.85446      4.62514     -9.18343        -0.002290      0.005396      0.010083
     -6.16649      1.42460     -3.97323        -0.039473      0.071956     -0.402256
     -5.57910     -4.55606     -3.99191         0.013537     -0.014409      0.002068
     -6.25626      4.44136     -5.79583        -0.009109     -0.035684      0.001209
     -5.66947     -1.54329     -5.79492         0.012036      0.009306     -0.004357
     -6.20803      1.49872     -0.95625        -0.001339      0.000432      0.084154
     -5.62124     -4.48593     -0.95534         0.013011     -0.012431     -0.007906
     -5.35803      1.65327    -10.98553        -0.013915      0.011450     -0.003605
     -5.94483      7.63791    -10.98644        -0.013051      0.011279     -0.004561
     -5.31590      1.58313    -14.02210        -0.012768      0.005915      0.011074
     -5.90269      7.56778    -14.02301        -0.013994      0.015735      0.009754
 -----------------------------------------------------------------------------------
    total drift:                                0.000221      0.000114      0.000515
```

## Frequencies at the wave vectors that the supercell holds, in THz

(0.500, 0.500, 0.000): 1.81 1.88 1.97 2.24 2.27 2.32 2.47 2.79 2.85 3.10 3.18 3.24 3.31 3.36 3.48 3.50 3.64 3.72 3.98 4.04 4.10 4.11 4.19 4.26 4.39 4.50 4.56 4.58 4.77 4.85 4.97 5.11 5.49 5.54 5.70 6.14 6.35 6.49 6.50 6.91 6.94 6.96 7.04 7.09 7.37 7.44 7.49 7.57 7.83 7.86 8.00 8.05 8.14 8.16 8.27 8.34 8.61 8.65 8.69 8.79 8.93 9.14 9.34 9.50 9.61 9.70 9.81 10.01 10.11 10.30 10.64 10.73 10.91 10.94 18.72 18.77 19.01 19.20

Further known sources of error: the electrons' incomplete convergence; the phonons' missing dipole–dipole term.
